# More states and competing phases in DFT: In4TeCl16

DFT here is VASP in r²SCAN+rVV10.

Te3Cl2, as DFT relaxed it:
P21/c; a 7.118, b 8.683, c 11.344, α 90.0, β 118.0, γ 90.0
Te 4e 0.301 0.340 0.355
Te 4e 0.694 0.353 0.670
Te 4e 0.991 0.247 0.585
Cl 4e 0.218 0.488 0.668
Cl 4e 0.758 0.009 0.515
Te has 0 or 2 Cl at 2.53–2.54 Å; Te–Te contacts of 2.68–2.91 Å.

The relaxation of Te3Cl2 on the coarser k-mesh, printed by the script:
step   energy/eV  volume/Å³  force/(eV/Å)  pressure/GPa  cycles
   1  -356.93647    663.375        0.1096        -0.762      10
   2  -357.00515    650.187        0.1177        -0.542       9
   3  -357.10377    628.825        0.0897         -0.13      10
   4  -357.11522    614.252        0.0223         0.178      10
   5  -357.11867    618.773        0.0109         0.038      12

VASP's OSZICAR for Te3Cl2, on the final 4×3×3 k-mesh:
       N       E                     dE             d eps       ncg     rms          rms(c)
DAV:   1    -0.357407179202E+03   -0.35741E+03   -0.39509E+00  2708   0.880E+00    0.546E+00
DAV:   2    -0.357180783783E+03    0.22640E+00   -0.11631E+00  2670   0.414E+00    0.575E+00
DAV:   3    -0.357132616519E+03    0.48167E-01   -0.20419E-01  2936   0.141E+00    0.453E+00
DAV:   4    -0.357121159985E+03    0.11457E-01   -0.58198E-02  3064   0.683E-01    0.996E-01
DAV:   5    -0.357114820889E+03    0.63391E-02   -0.25578E-02  2768   0.581E-01    0.453E-01
DAV:   6    -0.357115977740E+03   -0.11569E-02   -0.11766E-02  2788   0.292E-01    0.500E-01
DAV:   7    -0.357116040373E+03   -0.62633E-04   -0.27859E-04  2952   0.595E-02    0.437E-01
DAV:   8    -0.357115688254E+03    0.35212E-03   -0.97301E-04  2698   0.108E-01    0.161E-01
DAV:   9    -0.357115732757E+03   -0.44503E-04   -0.54926E-04  2728   0.625E-02    0.232E-01
DAV:  10    -0.357115710538E+03    0.22218E-04   -0.42112E-05  2764   0.199E-02    0.128E-01
DAV:  11    -0.357115708606E+03    0.19326E-05   -0.42141E-05  2568   0.174E-02
   1 F= -.35711571E+03 E0= -.35711571E+03  d E =-.167701E-13

Te, as DFT relaxed it:
P3221; a 4.485, b 4.485, c 5.950, α 90.0, β 90.0, γ 120.0
Te 3a 0.000 0.264 0.333
Te has 2 neighbours at 2.85 Å.

The relaxation of Te on the coarser k-mesh, printed by the script:
step  energy/eV  volume/Å³  force/(eV/Å)  pressure/GPa  cycles
   1  -75.72337    109.288        0.0133        -0.734       7
   2  -75.73331     107.11        0.0083         -0.49      10
   3    -75.739    102.363        0.0198         0.218       8
   4  -75.74038    103.578        0.0052         0.014       8
   5  -75.74047    103.642        0.0011        -0.037       9

VASP's OSZICAR for Te, on the final 9×9×6 k-mesh:
       N       E                     dE             d eps       ncg     rms          rms(c)
DAV:   1    -0.757406598539E+02   -0.75741E+02   -0.38273E-01  4704   0.217E+00    0.142E+00
DAV:   2    -0.757435969939E+02   -0.29371E-02   -0.20471E-02  5776   0.531E-01    0.125E+00
DAV:   3    -0.757440205685E+02   -0.42357E-03   -0.96557E-04  5152   0.126E-01    0.288E-01
DAV:   4    -0.757440785796E+02   -0.58011E-04   -0.11168E-04  5744   0.397E-02    0.986E-02
DAV:   5    -0.757440820459E+02   -0.34663E-05   -0.64684E-06  4960   0.872E-03    0.656E-02
DAV:   6    -0.757440842275E+02   -0.21816E-05   -0.17356E-06  5648   0.431E-03    0.796E-03
DAV:   7    -0.757440844177E+02   -0.19014E-06   -0.23239E-07  3888   0.173E-03
   1 F= -.75744084E+02 E0= -.75744064E+02  d E =-.406691E-04

Te2Cl, as DFT relaxed it:
Pnma; a 15.141, b 3.974, c 12.501, α 90.0, β 90.0, γ 90.0
Te 4c 0.591 0.250 0.079
Te 4c 0.677 0.250 0.698
Te 4c 0.924 0.250 0.740
Te 4c 0.787 0.250 0.043
Cl 4c 0.553 0.250 0.396
Cl 4c 0.846 0.250 0.363
Te has 0 or 2 Cl at 2.80–2.89 Å; Te–Te contacts of 2.82–3.00 Å.

The relaxation of Te2Cl on the coarser k-mesh, printed by the script:
step   energy/eV  volume/Å³  force/(eV/Å)  pressure/GPa  cycles
   1  -457.36095    793.758        0.2067        -0.786       9
   2  -457.41513    777.955        0.2275         -0.55      10
   3  -457.49508    766.065        0.1198        -0.298      10
   4  -457.51421    756.179        0.0346         0.129      11
   5  -457.51619    758.798        0.0158         0.055      11
   6  -457.72331    758.798        0.1587         0.002       9
   7  -457.71967    743.708        0.1587         0.373      10
   8  -457.74605    751.916        0.0468         0.051      12
   9  -457.74865    752.194        0.0028         0.027      10

VASP's OSZICAR for Te2Cl, on the final 6×2×2 k-mesh:
       N       E                     dE             d eps       ncg     rms          rms(c)
DAV:   1    -0.457750439833E+03   -0.45775E+03   -0.41773E+00  3480   0.679E+00    0.531E+00
DAV:   2    -0.457746582425E+03    0.38574E-02   -0.19432E-01  3848   0.126E+00    0.474E+00
DAV:   3    -0.457747942748E+03   -0.13603E-02   -0.32349E-02  3880   0.449E-01    0.300E+00
DAV:   4    -0.457748760724E+03   -0.81798E-03   -0.47304E-03  3812   0.271E-01    0.168E-01
DAV:   5    -0.457748598543E+03    0.16218E-03   -0.10411E-03  3664   0.130E-01    0.141E-01
DAV:   6    -0.457748614805E+03   -0.16262E-04   -0.19910E-04  3968   0.403E-02    0.996E-02
DAV:   7    -0.457748626466E+03   -0.11661E-04   -0.20517E-05  2596   0.130E-02    0.479E-02
DAV:   8    -0.457748646352E+03   -0.19887E-04   -0.10722E-05  1976   0.120E-02    0.221E-02
DAV:   9    -0.457748646090E+03    0.26271E-06   -0.16328E-06  1884   0.457E-03
   1 F= -.45774865E+03 E0= -.45774865E+03  d E =-.423676E-15
